# Thermal expansion and heat capacity: Na4SrTe2F2, polymorph S202

The nominal charges in Na4SrTe2F2 are Na +1, Sr +2, Te -2 and F -1.

Thermal expansion and heat capacity of polymorph S202, from harmonic phonons in the learned potential
| At 300 K | Value | Error bar | The bar covers |
| --- | --- | --- | --- |
| Volume expansion, first order (10⁻⁶/K) | 82.8 | ±17.9 | supercell, mesh and strain; the two theories |
| Volume expansion, quasi-harmonic over volume (10⁻⁶/K) | 100.7 | ±18.0 | the two theories; the fit's range |
| Grüneisen parameter, αBV/Cv | 1.59 | ±0.34 | supercell, mesh and strain; the two theories |
| Cp (J/(K mol of atoms)) | 24.63 | ±0.40 | supercell, mesh and strain; the expansion's bar |
| Vibrational entropy (J/(K mol of atoms)) | 36.86 | ±0.01 | supercell, mesh and strain |
| Static bulk modulus (GPa) | 32.3 | ±0.1 | supercell, mesh and strain |
| Bulk modulus, quasi-harmonic over volume (GPa) | 27.4 | ±0.1 | the fit's range |
| Cp (J/(g K)) | 0.469 | ±0.008 | supercell, mesh and strain; the expansion's bar |
| Debye temperature of the hot limit, from the mean square frequency (K) | 309 | not calculated | nothing |

Linear expansion of S202 at 300 K, to first order (10⁻⁶/K)
| Run | Along a | Along b | Along c | Least principal value | Middle | Greatest |
| --- | --- | --- | --- | --- | --- | --- |
| Main | 28.2 | 29.1 | 26.0 | 23.8 | 28.6 | 30.4 |
| Repeated with other settings | 28.3 | 29.3 | 25.9 | 23.5 | 28.8 | 30.6 |

Against temperature
| T (K) | Volume expansion, first order (10⁻⁶/K) | Volume expansion, quasi-harmonic over volume (10⁻⁶/K) | Cp, first order (J/(g K)) | Bulk modulus, quasi-harmonic over volume (GPa) |
| --- | --- | --- | --- | --- |
| 100 | 60.2 | 65.4 | 0.327 | 30.7 |
| 200 | 78.1 | 89.1 | 0.435 | 29.1 |
| 300 | 82.8 | 100.7 | 0.469 | 27.4 |
| 400 | 84.5 | 110.5 | 0.486 | 25.7 |
| 600 | 85.8 | 133.4 | 0.507 | 22.0 |

Sources of the error bar on the first-order volume expansion of S202, added in quadrature
| Source | Arithmetic | Change (10⁻⁶/K) |
| --- | --- | --- |
| supercell, mesh and strain | 82.98 − 82.75 | 0.23 |
| the two theories | 100.68 − 82.75 | 17.93 |

Limits and warnings
No bar covers anharmonicity beyond the quasi-harmonic level or the functional's error.
In S202 48% of the rms force at 600 K isn't harmonic, so its values at that temperature and above are rough.
No separate long-range electric term is added to the phonons, so the splitting of longitudinal from transverse optical modes is missing at Γ and rough near it.
Values above room temperature assume that the phase survives.

Wall time and hardware
The relaxation and the phonons at rest, under strain and at each volume, with their tests, in the learned potential, for S202 (36 atoms in the cell): 159 s on one H100 and 20 CPU cores, both shared with up to five other calculations.
